# An interface by DFT for F1-1: BaReMo5

Its self-consistent runs, the preliminary ones and those for corrections included. Energies and band edges depend on the cutoff and k-points, and different programs and functionals share no zero
| Program | Functional | Cutoff (eV) | Cell | Å³/atom | k-points | Energy (eV) | Pressure (GPa) | Largest force (eV/Å) |
| --- | --- | --- | --- | --- | --- | --- | --- | --- |
| Our DFT code | r2scan | 500 | Ba6Mo30Re6 | 21.703 | 6 | −250095.69658 | 1.106 | 0.0781 |
| Our DFT code | r2scan | 500 | Ba6Mo30Re6 | 22.205 | 15 | −250095.64570 | −0.001 | 0.0026 |
| Our DFT code | r2scan | 500 | Ba6Mo30Re6 | 22.205 | 25 | −250095.68653 | −0.006 | 0.0497 |
| Our DFT code | r2scan | 500 | Ti1N1 | 9.528 | 22 | −2893.06860 | −1.381 | 0.0000 |
| Our DFT code | r2scan | 500 | Ti1N1 | 9.476 | 165 | −2893.08524 | −0.003 | 0.0000 |
| Our DFT code | r2scan | 500 | Ti1N1 | 9.477 | 328 | −2893.08409 | 0.000 | 0.0000 |
| Our DFT code | r2scan | 500 | N5Ti5 | 20.748 | 28 | −14463.76862 | −2.716 | 0.0087 |
| Our DFT code | r2scan | 500 | N5Ti5 | 20.748 | 55 | −14463.75596 | −2.698 | 0.0339 |
| Our DFT code | r2scan | 500 | Ti1N1 | 9.477 | 2950 | −2893.08437 | 0.048 | 0.0000 |
| Our DFT code | r2scan | 500 | Ba6Re6Mo30 | 28.106 | 15 | −250095.10716 | −0.035 | 0.0352 |
| Our DFT code | r2scan | 500 | Ba6Re6Mo30 | 28.106 | 28 | −250095.12356 | −0.035 | 0.0710 |
| Our DFT code | r2scan | 500 | Ba6Mo30Re6 | 22.205 | 56 | −250095.67892 | 0.006 | 0.0695 |
| Our DFT code | r2scan | 500 | Ba6Re6Mo30 | 25.619 | 15 | −250091.24107 | 8.262 | 0.0065 |
| Our DFT code | r2scan | 500 | N10Ti10Ba6Re6Mo30 | 21.320 | 16 | −279019.60939 | 6.010 | 0.1361 |
| Our DFT code | r2scan | 500 | N10Ti10Ba6Re6Mo30 | 21.320 | 36 | −279019.54704 | 5.992 | 0.0911 |
| Our DFT code | r2scan | 500 | N10Ti10 | 66.092 | 21 | −28927.48465 | −0.841 | 0.0460 |
| Our DFT code | r2scan | 500 | Ba6Re6Mo30 | 31.473 | 21 | −250091.27659 | 6.734 | 0.0510 |
| Our DFT code | r2scan | 500 | N10Ti10Ba6Re6Mo30 | 21.412 | 16 | −279019.29637 | 5.934 | 0.1558 |
| Our DFT code | r2scan | 500 | N10Ti10Ba6Re6Mo30 | 21.412 | 36 | −279019.22567 | 5.918 | 0.0960 |
| Our DFT code | r2scan | 500 | N10Ti10 | 66.377 | 21 | −28927.48464 | −0.837 | 0.0460 |
| Our DFT code | r2scan | 500 | Ba6Re6Mo30 | 31.608 | 21 | −250091.27658 | 6.705 | 0.0510 |
